# More states and competing phases in DFT: CaSm5Po4P3

DFT here is VASP in r²SCAN+rVV10.

S202, as DFT relaxed it:
P1; a 4.341, b 7.409, c 25.648, α 95.0, β 90.0, γ 90.0
Ca 0.997 0.650 0.930
Ca 0.497 0.148 0.930
Sm 0.499 0.994 0.498
Sm 0.496 0.573 0.236
Sm 0.997 0.354 0.049
Sm 0.496 0.450 0.809
Sm 0.997 0.492 0.497
Sm 0.998 0.880 0.653
Sm 0.996 0.073 0.208
Sm 0.496 0.852 0.054
Sm 0.997 0.941 0.809
Sm 0.996 0.104 0.340
Po 0.497 0.230 0.134
Po 0.996 0.576 0.725
Po 0.500 0.669 0.576
Po 0.497 0.315 0.420
Po 0.996 0.695 0.140
Po 0.499 0.092 0.721
Po 0.997 0.193 0.575
Po 0.998 0.798 0.422
P 0.497 0.797 0.863
P 0.497 0.505 0.997
P 0.996 0.394 0.276
P 0.996 0.294 0.862
P 0.996 0.999 0.000
P 0.496 0.950 0.275
Ca has 6 P at 2.98–3.08 Å; Sm has 6 Po/P at 2.78–3.48 Å.

The relaxation of S202 on the coarser k-mesh, printed by the script:
step   energy/eV  volume/Å³  force/(eV/Å)  pressure/GPa  cycles
   1  -874.51382    738.394         7.659         8.325      24
   2  -874.66604    753.255         7.692         7.299      14
   3  -876.01069    773.731        7.1049         4.831      16
   4  -876.85603    784.937        5.9111          3.49      12
   5  -877.63993    791.671        4.6898         2.749      11
   6  -878.38814    796.419        3.3675         2.051      13
   7  -878.92318    812.387        2.7603         0.908      13
   8  -879.22013    820.153        2.2668         0.227      14
   9  -879.48137    826.773        1.4085        -0.294      12
  10  -879.60123    827.536        0.5632        -0.412      13
  11  -879.62047    823.026        0.2329        -0.124      11
  12  -879.61202    821.994        0.3305        -0.053      12
  13  -879.62072    820.501        0.2672         0.101      12
  14  -879.62541     821.31         0.248         0.063      11
  15  -879.63904    822.079        0.1942         0.038      13
  16  -879.65732    820.836        0.1435         0.066      11
  17  -879.65735    822.734        0.1659         -0.02      12
  18  -879.66686    822.183        0.1787        -0.009      13
  19  -879.67195    822.038        0.1178         0.028      12
  20  -879.67426    821.866        0.0386         0.017      12

VASP's OSZICAR for S202, on the final 5×3×1 k-mesh:
       N       E                     dE             d eps       ncg     rms          rms(c)
DAV:   1    -0.880374324360E+03   -0.88037E+03   -0.80996E+00  3808   0.136E+01    0.270E+00
DAV:   2    -0.879981886927E+03    0.39244E+00   -0.17846E+00  4600   0.694E+00    0.209E+00
DAV:   3    -0.879995660655E+03   -0.13774E-01   -0.58385E-01  4672   0.260E+00    0.179E+00
DAV:   4    -0.879996919236E+03   -0.12586E-02   -0.10129E-01  4648   0.126E+00    0.120E+00
DAV:   5    -0.880004116656E+03   -0.71974E-02   -0.82598E-02  4672   0.943E-01    0.477E-01
DAV:   6    -0.879997992188E+03    0.61245E-02   -0.27062E-02  4584   0.781E-01    0.308E-01
DAV:   7    -0.879998096127E+03   -0.10394E-03   -0.76440E-03  4472   0.275E-01    0.107E-01
DAV:   8    -0.879997934976E+03    0.16115E-03   -0.19343E-03  4440   0.174E-01    0.459E-02
DAV:   9    -0.879997938531E+03   -0.35551E-05   -0.48409E-04  4416   0.754E-02    0.316E-02
DAV:  10    -0.879997938100E+03    0.43093E-06   -0.67191E-05  3288   0.367E-02
   1 F= -.87999794E+03 E0= -.87999779E+03  d E =-.305935E-03

S205, as DFT relaxed it:
Cm; a 7.379, b 4.266, c 25.769, α 90.0, β 95.3, γ 90.0
Ca 2a 0.604 0.000 0.935
Sm 2a 0.843 0.000 0.640
Sm 2a 0.032 0.000 0.229
Sm 2a 0.311 0.000 0.059
Sm 2a 0.231 0.000 0.812
Sm 2a 0.084 0.000 0.366
Po 2a 0.672 0.000 0.145
Po 2a 0.538 0.000 0.727
Po 2a 0.486 0.000 0.567
Po 2a 0.772 0.000 0.438
P 2a 0.915 0.000 0.866
P 2a 0.460 0.500 0.006
P 2a 0.385 0.000 0.287
Ca has 6 P at 3.03–3.06 Å; Sm has 6 Po/P at 2.82–3.32 Å.

The relaxation of S205 on the coarser k-mesh, printed by the script:
step   energy/eV  volume/Å³  force/(eV/Å)  pressure/GPa  cycles
   1   -436.0584    361.386        6.0041         8.938      17
   2  -436.26922    368.655         5.965         7.448      13
   3  -436.62568    373.357        5.9847         6.182      12
   4  -437.50986    385.486        4.5317         3.548      13
   5   -437.9496    387.251        4.0121         3.017      12
   6  -438.37578     388.74        2.9808         2.708      13
   7  -438.89056    394.084        2.2047         1.995      12
   8  -439.10763    396.911        1.8609         1.527      12
   9  -439.40997    404.472        0.8876         0.212      13
  10    -439.513    408.319         0.518        -0.301      14
  11  -439.51665     407.56          0.35         -0.08      11
  12  -439.53692    406.817        0.3202        -0.107      11
  13  -439.53873    403.837         0.116         0.218      11
  14  -439.56111    405.591        0.1188        -0.028      12
  15  -439.55868    405.471        0.1447             0      11
  16  -439.56473    404.786        0.0606         0.032      10
  17  -439.56544    404.566        0.0637         0.033      12
  18  -439.56627    404.433        0.0336         0.044      12
  19  -439.56672     404.25        0.0314          0.02      13
  20  -439.56703     403.94        0.0154         0.014      14

VASP's OSZICAR for S205, on the final 6×6×1 k-mesh:
       N       E                     dE             d eps       ncg     rms          rms(c)
DAV:   1    -0.442238188219E+03   -0.44224E+03   -0.22530E+01  5448   0.162E+01    0.524E+00
DAV:   2    -0.479947841382E+03   -0.37710E+02   -0.24463E+02  6056   0.261E+01    0.204E+01
DAV:   3    -0.439169932920E+03    0.40778E+02   -0.26521E+02  5608   0.255E+01    0.413E+00
DAV:   4    -0.440066916886E+03   -0.89698E+00   -0.13100E+01  5824   0.113E+01    0.295E+00
DAV:   5    -0.439923630624E+03    0.14329E+00   -0.99980E-01  6104   0.386E+00    0.231E+00
DAV:   6    -0.439745235643E+03    0.17839E+00   -0.21709E-01  6096   0.198E+00    0.168E+00
DAV:   7    -0.439588384323E+03    0.15685E+00   -0.51009E-01  5984   0.253E+00    0.803E-01
DAV:   8    -0.439594403837E+03   -0.60195E-02   -0.16286E-01  5504   0.165E+00    0.427E-01
DAV:   9    -0.439594031732E+03    0.37210E-03   -0.25416E-02  6176   0.666E-01    0.245E-01
DAV:  10    -0.439592670694E+03    0.13610E-02   -0.43610E-03  6008   0.363E-01    0.157E-01
DAV:  11    -0.439592203616E+03    0.46708E-03   -0.27325E-03  5504   0.308E-01    0.645E-02
DAV:  12    -0.439591946842E+03    0.25677E-03   -0.10267E-03  5728   0.124E-01    0.321E-02
DAV:  13    -0.439591922757E+03    0.24085E-04   -0.26592E-04  5344   0.719E-02    0.235E-02
DAV:  14    -0.439591908483E+03    0.14275E-04   -0.38147E-05  4304   0.282E-02    0.133E-02
DAV:  15    -0.439591893569E+03    0.14913E-04   -0.11362E-05  3504   0.291E-02    0.569E-03
DAV:  16    -0.439591890679E+03    0.28907E-05   -0.16935E-05  4120   0.232E-02
   1 F= -.43959189E+03 E0= -.43959188E+03  d E =-.164568E-04

S207, as DFT relaxed it:
P1; a 7.470, b 10.525, c 15.871, α 76.9, β 85.5, γ 89.2
Ca 0.005 0.554 0.869
Ca 0.355 0.201 0.869
Ca 0.194 0.928 0.746
Sm 0.528 0.586 0.752
Sm 0.160 0.829 0.001
Sm 0.633 0.782 0.144
Sm 0.060 0.628 0.619
Sm 0.588 0.687 0.449
Sm 0.872 0.243 0.750
Sm 0.515 0.513 0.001
Sm 0.958 0.464 0.154
Sm 0.360 0.281 0.618
Sm 0.938 0.320 0.463
Sm 0.679 0.876 0.873
Sm 0.799 0.155 0.002
Sm 0.312 0.101 0.148
Sm 0.748 0.975 0.613
Sm 0.775 0.063 0.315
Po 0.774 0.561 0.308
Po 0.969 0.940 0.161
Po 0.718 0.463 0.599
Po 0.937 0.850 0.457
Po 0.126 0.234 0.299
Po 0.154 0.330 0.012
Po 0.301 0.611 0.161
Po 0.246 0.516 0.458
Po 0.430 0.893 0.303
Po 0.625 0.284 0.161
Po 0.390 0.815 0.595
Po 0.566 0.181 0.457
P 0.855 0.754 0.740
P 0.825 0.666 0.016
P 0.201 0.420 0.741
P 0.045 0.143 0.612
P 0.999 0.036 0.882
P 0.546 0.087 0.740
P 0.677 0.375 0.878
P 0.487 0.988 0.015
P 0.355 0.712 0.877
Ca has 6 Po/P at 2.87–3.17 Å; Sm has 6 Po/P at 2.80–3.39 Å.

The relaxation of S207 on the coarser k-mesh, printed by the script:
step    energy/eV  volume/Å³  force/(eV/Å)  pressure/GPa  cycles
   1  -1318.74547   1094.058        1.3851         8.179      11
   2  -1319.29444   1116.084        1.4038         6.817      12
   3   -1320.3797   1136.175        1.3251         5.219      13
   4  -1321.07206   1148.968        1.1644         4.106      12
   5  -1321.70442   1167.038        0.7315          2.64      11
   6  -1322.14947   1187.811        0.3683          1.29      13
   7  -1322.23421     1203.3        0.3964         0.591      11
   8  -1322.19946   1221.885        0.4349        -0.403      11
   9  -1322.24679   1212.134        0.4552         0.054      10
  10  -1322.28276   1216.045        0.3866        -0.222      11
  11  -1322.33154   1215.322         0.261        -0.197      10
  12  -1322.21057   1206.913        0.5326         0.343      10
  13   -1322.2689   1209.802        0.4602         0.189      11
  14  -1322.32917   1215.322        0.2615        -0.212      10
  15  -1322.15368   1191.144         0.521         0.748      10
  16  -1322.09508   1214.485         1.002         0.117      11
  17  -1321.99856   1198.395        0.8242          0.75      11
  18  -1322.22978   1211.569        0.5412          0.11      11
  19  -1322.25335   1210.525        0.5649         0.095      10
  20  -1322.24017   1209.335        0.7016         0.271      10
  21  -1322.17795   1211.231        0.5817          0.17      10
  22  -1322.31045   1207.191        0.2999         0.201      11
  23  -1322.25724   1207.251        0.5303         0.298      10
  24  -1322.11566   1218.782        0.5733        -0.172      13
  25  -1322.27739   1209.243        0.4253         0.196      11
  26  -1322.14872   1203.459        0.6906         0.494      10
  27  -1322.16442   1206.498        0.5942         0.328      12
  28  -1322.26118   1213.473        0.6628         0.006      11
  29  -1322.29172    1210.62        0.4168         0.152      10
  30  -1322.29145   1207.223        0.3626         0.251      11
  31  -1322.30272   1209.704        0.4698         0.158      10
  32  -1322.31268   1210.712        0.2916          0.13      10
  33  -1322.24752   1207.249        0.3849         0.261      11
  34  -1322.32501   1211.285        0.3245         0.097      10
  35  -1322.34566    1208.89        0.1988         0.171      10
  36  -1322.34755   1211.558        0.2513         0.063      10
  37  -1322.35752   1212.843        0.1808        -0.032      10
  38  -1322.34492   1211.961        0.3023         0.049      11
  39  -1322.36301   1210.466          0.12         0.059      10
  40  -1322.36301   1210.466        0.1201         0.045      10
  41  -1322.15599   1234.791        0.6778        -0.779      12
  42  -1322.23639   1209.482        0.6199          0.26      10
  43  -1322.23452   1219.872        0.6801        -0.275      10
  44  -1322.34535   1212.393        0.1925        -0.031      10
  45  -1322.30835   1211.461        0.4135         0.154      11
  46  -1322.32928   1209.653        0.2645         0.118      11
  47  -1322.29707    1212.95         0.314          0.01      10
  48  -1322.30556   1215.914        0.3163        -0.102      10
  49  -1322.33013   1211.704        0.2836         0.025      11
  50  -1322.34525   1209.255        0.2435         0.182      11
  51    -1322.342   1212.637        0.2673        -0.025      10
  52   -1322.3543   1213.915        0.2193        -0.032      11
  53  -1322.32618   1209.646        0.3464          0.13      11
  54  -1322.34314   1210.618        0.2454         0.091      11
  55  -1322.34003   1213.905        0.2637        -0.026      11
  56  -1322.36267   1211.305        0.1148         0.042      11
  57  -1322.36299   1211.716        0.1331         0.072      11
  58  -1322.35698   1211.324        0.1508         0.011      11
  59  -1322.35356   1213.059         0.157         0.008      11
  60  -1322.36117   1210.527        0.1535         0.094      10
  61  -1322.36799   1212.201        0.1178         0.027      10
  62  -1322.36627    1211.43         0.146         0.086      10
  63  -1322.37031    1212.34        0.0791        -0.006      11
  64  -1322.36763   1209.668         0.068          0.12      11
  65  -1322.37029   1212.005        0.0593          0.01      11
  66  -1322.36954   1210.199        0.0771         0.105      10
  67  -1322.37109   1211.336        0.0491         0.049      11
  68  -1322.37149   1211.353        0.0386         0.046      11

VASP's OSZICAR for S207, on the final 5×4×2 k-mesh:
       N       E                     dE             d eps       ncg     rms          rms(c)
DAV:   1    -0.132232622602E+04   -0.13223E+04   -0.10872E+01 15480   0.131E+01    0.275E+00
DAV:   2    -0.132237580709E+04   -0.49581E-01   -0.10800E+00 21024   0.434E+00    0.314E+00
DAV:   3    -0.132238166093E+04   -0.58538E-02   -0.73685E-02 20700   0.108E+00    0.299E+00
DAV:   4    -0.132237874170E+04    0.29192E-02   -0.59331E-02 19260   0.650E-01    0.856E-01
DAV:   5    -0.132238018612E+04   -0.14444E-02   -0.26501E-02 20220   0.537E-01    0.491E-01
DAV:   6    -0.132237931307E+04    0.87305E-03   -0.39435E-03 19080   0.246E-01    0.277E-01
DAV:   7    -0.132237925265E+04    0.60422E-04   -0.86832E-04 19164   0.967E-02    0.145E-01
DAV:   8    -0.132237930798E+04   -0.55337E-04   -0.18718E-04 16440   0.496E-02    0.375E-02
DAV:   9    -0.132237930291E+04    0.50743E-05   -0.17827E-05  9552   0.254E-02
   1 F= -.13223793E+04 E0= -.13223772E+04  d E =-.415647E-02

S208, as DFT relaxed it:
P1; a 7.467, b 14.205, c 15.891, α 101.7, β 94.7, γ 99.2
Ca 0.350 0.113 0.129
Ca 0.849 0.599 0.125
Ca 0.105 0.355 0.124
Ca 0.318 0.568 0.996
Sm 0.636 0.380 0.252
Sm 0.573 0.322 0.999
Sm 0.789 0.535 0.867
Sm 0.673 0.919 0.386
Sm 0.936 0.230 0.537
Sm 0.886 0.141 0.250
Sm 0.607 0.846 0.130
Sm 0.849 0.082 0.996
Sm 0.028 0.294 0.864
Sm 0.907 0.664 0.383
Sm 0.209 0.967 0.566
Sm 0.141 0.886 0.245
Sm 0.047 0.815 0.998
Sm 0.269 0.052 0.846
Sm 0.140 0.410 0.386
Sm 0.456 0.707 0.560
Sm 0.238 0.491 0.689
Sm 0.551 0.772 0.850
Sm 0.448 0.177 0.382
Sm 0.374 0.624 0.246
Po 0.107 0.134 0.694
Po 0.410 0.400 0.839
Po 0.061 0.051 0.404
Po 0.585 0.085 0.543
Po 0.374 0.874 0.704
Po 0.660 0.155 0.840
Po 0.295 0.797 0.405
Po 0.829 0.832 0.543
Po 0.639 0.615 0.697
Po 0.441 0.946 0.984
Po 0.911 0.907 0.842
Po 0.543 0.539 0.407
Po 0.060 0.581 0.545
Po 0.850 0.372 0.701
Po 0.153 0.660 0.840
Po 0.345 0.334 0.542
P 0.261 0.263 0.262
P 0.931 0.442 0.988
P 0.729 0.227 0.123
P 0.512 0.008 0.257
P 0.195 0.197 0.984
P 0.970 0.974 0.125
P 0.762 0.763 0.260
P 0.237 0.731 0.127
P 0.010 0.513 0.261
P 0.696 0.696 0.987
P 0.480 0.474 0.128
P 0.799 0.286 0.385
Ca has 6 Po/P at 2.88–3.29 Å; Sm has 6 Po/P at 2.77–3.34 Å.

The relaxation of S208 on the coarser k-mesh, printed by the script:
step    energy/eV  volume/Å³  force/(eV/Å)  pressure/GPa  cycles
   1  -1757.94965   1459.493         1.798         7.777      11
   2  -1758.45613   1483.519        1.9084         6.859      13
   3  -1760.11831   1514.415        1.7096         5.007      13
   4  -1760.99117    1535.33        1.4377         3.917      11
   5  -1761.62538   1556.196         0.987         2.996      11
   6  -1762.22484   1582.397        0.5708          1.62      10
   7  -1762.52286   1594.944        0.4625         0.917      11
   8  -1762.54752   1614.106         0.635         0.188      11
   9  -1762.64734   1621.329        0.4395        -0.129      11
  10  -1762.67892    1621.07        0.3873        -0.156      11
  11   -1762.6626   1617.984        0.3094        -0.038      11
  12  -1762.60713   1618.448        0.6105         0.043      11
  13  -1762.57078   1615.131        0.8318         0.164      10
  14  -1762.54904   1615.821        0.7515         0.141      11
  15   -1762.6299   1614.141         0.509         0.114      11
  16   -1762.6518   1616.352         0.386         0.045      11
  17  -1762.69789   1620.298        0.2723         0.006      11
  18  -1762.59621   1611.544        0.4917         0.208      12
  19  -1762.69065    1616.49          0.28         0.083      11
  20  -1762.72526   1619.613        0.2009        -0.049      11
  21  -1762.62431    1613.18        0.4248         0.051      10
  22  -1762.69188   1616.901        0.2233         0.085      10
  23  -1762.73613   1616.376        0.1726         0.075      10
  24  -1762.74144   1617.506        0.2065         0.012      11
  25  -1762.71208   1617.655        0.2878        -0.013      11
  26  -1762.73651   1617.768        0.1994         0.018      11
  27   -1762.7429   1616.692        0.1325         0.028      10
  28  -1762.74054   1617.132        0.1725         0.036      11
  29  -1762.74698   1617.051        0.1259         0.031      11
  30  -1762.73971   1617.835        0.1666         0.011      11
  31  -1762.74929   1617.359        0.0999         0.033      11
  32  -1762.75136   1617.388        0.1125         0.035      11
  33  -1762.75199   1617.628        0.0836         0.046      10
  34  -1762.75442   1618.272        0.0706        -0.009      12
  35  -1762.75507   1617.448        0.0444         0.041      14
  36  -1762.75534   1617.312        0.0435         0.022      12
  37  -1762.75588   1617.919        0.0249         0.015      14

VASP's OSZICAR for S208, on the final 3×2×2 k-mesh:
       N       E                     dE             d eps       ncg     rms          rms(c)
DAV:   1    -0.176287146269E+04   -0.17629E+04   -0.14556E+01  7830   0.129E+01    0.326E+00
DAV:   2    -0.176290710076E+04   -0.35638E-01   -0.14386E+00 10035   0.441E+00    0.345E+00
DAV:   3    -0.176291202597E+04   -0.49252E-02   -0.15771E-01 10395   0.135E+00    0.313E+00
DAV:   4    -0.176291111989E+04    0.90608E-03   -0.51209E-02  9450   0.739E-01    0.558E-01
DAV:   5    -0.176291254768E+04   -0.14278E-02   -0.22994E-02  9810   0.449E-01    0.344E-01
DAV:   6    -0.176291248116E+04    0.66524E-04   -0.23756E-03  9375   0.159E-01    0.235E-01
DAV:   7    -0.176291242517E+04    0.55991E-04   -0.39576E-04  9045   0.662E-02    0.132E-01
DAV:   8    -0.176291245656E+04   -0.31393E-04   -0.22206E-04  7380   0.465E-02    0.181E-02
DAV:   9    -0.176291244590E+04    0.10657E-04   -0.41608E-05  5865   0.282E-02
   1 F= -.17629124E+04 E0= -.17629123E+04  d E =-.278898E-03

S209, as DFT relaxed it:
P1; a 7.460, b 10.546, c 15.850, α 76.9, β 85.5, γ 89.2
Ca 0.000 0.549 0.886
Ca 0.352 0.194 0.886
Ca 0.191 0.926 0.748
Sm 0.554 0.599 0.754
Sm 0.158 0.829 0.003
Sm 0.631 0.780 0.146
Sm 0.049 0.647 0.608
Sm 0.586 0.688 0.440
Sm 0.845 0.232 0.751
Sm 0.483 0.500 0.003
Sm 0.972 0.453 0.142
Sm 0.365 0.266 0.609
Sm 0.931 0.323 0.460
Sm 0.676 0.874 0.881
Sm 0.827 0.169 0.004
Sm 0.300 0.121 0.137
Sm 0.745 0.973 0.614
Sm 0.774 0.065 0.307
Po 0.778 0.556 0.304
Po 0.200 0.419 0.746
Po 0.972 0.938 0.162
Po 0.713 0.465 0.599
Po 0.932 0.856 0.453
Po 0.124 0.233 0.300
Po 0.295 0.612 0.163
Po 0.245 0.512 0.459
Po 0.426 0.901 0.299
Po 0.621 0.288 0.161
Po 0.392 0.813 0.594
Po 0.566 0.176 0.453
P 0.864 0.756 0.742
P 0.819 0.665 0.017
P 0.037 0.143 0.612
P 0.153 0.328 0.017
P 0.997 0.037 0.883
P 0.536 0.082 0.742
P 0.676 0.376 0.879
P 0.491 0.988 0.017
P 0.353 0.712 0.878
Ca has 6 Po/P at 2.89–3.20 Å; Sm has 6 Po/P at 2.78–3.33 Å.

The relaxation of S209 on the coarser k-mesh, printed by the script:
step    energy/eV  volume/Å³  force/(eV/Å)  pressure/GPa  cycles
   1  -1318.93749   1092.933         1.386          8.16      14
   2  -1319.38839   1114.935        1.4416         6.903      11
   3  -1320.57573    1141.64        1.2116         4.849      14
   4  -1321.24204    1154.35        0.9446         3.684      11
   5  -1321.77526   1170.696        0.6922         2.512      12
   6  -1322.07115   1179.744        0.5626         1.719      11
   7  -1322.24377   1193.496        0.6562         0.896      14
   8  -1322.34535   1208.847        0.3345         0.073      11
   9  -1322.36062   1218.039        0.3558        -0.317      11
  10  -1322.30463   1214.007        0.5992        -0.115      11
  11  -1322.35164   1209.509        0.3745         0.066      11
  12  -1322.34183   1208.725        0.3902         0.127      10
  13  -1322.32795   1206.673        0.4334         0.169      11
  14  -1322.35704   1212.254         0.321        -0.012      12
  15  -1322.35722   1218.039        0.3569        -0.353      12
  16  -1322.22623   1193.818        0.6057         0.605      10
  17   -1322.3092   1215.849        0.4607        -0.152      11
  18   -1322.2688   1208.019        0.5023         0.136      10
  19  -1322.26576   1211.274        0.5088        -0.005      10
  20  -1322.30234   1209.745        0.8176         0.116      11
  21  -1322.35815   1211.686        0.4374         0.004      11
  22  -1322.26075   1203.678        0.5075         0.348      10
  23  -1322.32335   1212.423        0.4211        -0.097      11
  24   -1322.3618   1212.354        0.3546        -0.106      12
  25  -1322.33123   1207.905        0.4803         0.248      11
  26  -1322.26623   1214.654        0.6349        -0.174      11
  27  -1322.31014   1210.049        0.4844         0.064      10
  28  -1322.32417   1207.828        0.3958         0.164      11
  29  -1322.31601   1214.488        0.3817         0.009      13
  30  -1322.36061   1207.154        0.3715         0.049      11
  31   -1322.3745   1214.762         0.311        -0.086      11
  32  -1322.29724    1210.17         0.529          0.09      11
  33  -1322.36356   1205.023        0.4307         0.228      11
  34  -1322.33887   1214.096        0.3949        -0.189      11
  35  -1322.36817   1208.041        0.5004         0.126      10
  36  -1322.32681   1211.677        0.5003        -0.067      11
  37  -1322.36627    1204.85        0.3347         0.266      10
  38  -1322.31031   1214.195        0.4149        -0.238      11
  39  -1322.38146   1208.234        0.3615          0.11      10
  40  -1322.40989   1209.915        0.2372         0.014      11
  41  -1322.40247   1211.716        0.2393        -0.014      10
  42  -1322.42074   1211.964        0.1153        -0.047      11
  43  -1322.41986   1210.388        0.1189         0.043      10
  44   -1322.4223   1210.336        0.1005         0.054      10
  45   -1322.4215   1211.132        0.1301        -0.013      10
  46  -1322.42359   1211.456        0.0959        -0.028      11
  47  -1322.42385   1211.266         0.104        -0.016      12
  48  -1322.42694   1210.697        0.0847             0      11
  49   -1322.4265   1210.802        0.0785         0.008      12
  50  -1322.42806   1210.377        0.0562         0.011      13
  51  -1322.42835   1211.448         0.042        -0.009      12
  52  -1322.42895   1210.647        0.0315         0.005      12

VASP's OSZICAR for S209, on the final 5×4×2 k-mesh:
       N       E                     dE             d eps       ncg     rms          rms(c)
DAV:   1    -0.132238592600E+04   -0.13224E+04   -0.10898E+01 15480   0.130E+01    0.274E+00
DAV:   2    -0.132243541394E+04   -0.49488E-01   -0.10689E+00 21012   0.417E+00    0.314E+00
DAV:   3    -0.132244069001E+04   -0.52761E-02   -0.69136E-02 20484   0.105E+00    0.300E+00
DAV:   4    -0.132243586839E+04    0.48216E-02   -0.62527E-02 19164   0.679E-01    0.893E-01
DAV:   5    -0.132243769560E+04   -0.18272E-02   -0.30015E-02 19884   0.515E-01    0.502E-01
DAV:   6    -0.132243682519E+04    0.87041E-03   -0.40885E-03 19140   0.241E-01    0.286E-01
DAV:   7    -0.132243676753E+04    0.57666E-04   -0.90087E-04 19272   0.103E-01    0.152E-01
DAV:   8    -0.132243682630E+04   -0.58773E-04   -0.20055E-04 16836   0.508E-02    0.400E-02
DAV:   9    -0.132243682862E+04   -0.23214E-05   -0.22007E-05 10308   0.248E-02
   1 F= -.13224368E+04 E0= -.13224350E+04  d E =-.370353E-02

S210, as DFT relaxed it:
P1; a 4.272, b 7.416, c 25.744, α 86.5, β 90.0, γ 90.0
Ca 0.500 0.351 0.916
Ca 0.000 0.810 0.911
Sm 0.000 0.032 0.511
Sm 0.999 0.438 0.220
Sm 0.500 0.618 0.053
Sm 0.001 0.507 0.789
Sm 0.999 0.411 0.352
Sm 0.500 0.154 0.651
Sm 0.500 0.932 0.221
Sm 0.000 0.160 0.058
Sm 0.501 0.036 0.799
Sm 0.500 0.907 0.355
Po 0.000 0.787 0.137
Po 0.000 0.365 0.578
Po 0.000 0.715 0.429
Po 0.499 0.285 0.141
Po 0.500 0.985 0.989
Po 0.001 0.877 0.712
Po 0.499 0.815 0.574
Po 0.500 0.235 0.430
P 0.001 0.175 0.860
P 0.000 0.481 0.998
P 0.501 0.357 0.736
P 0.499 0.590 0.283
P 0.501 0.676 0.853
P 0.000 0.090 0.282
Ca has 6 Po/P at 2.82–3.26 Å; Sm has 6 Po/P at 2.73–3.37 Å.

The relaxation of S210 on the coarser k-mesh, printed by the script:
step   energy/eV  volume/Å³  force/(eV/Å)  pressure/GPa  cycles
   1  -870.39849    751.106        7.5145         8.599      26
   2  -870.41776    764.651        7.5175         7.798      28
   3  -872.35772     786.51        6.4798         4.984      17
   4  -873.72512    783.853        5.4496         4.349      15
   5   -875.0169    790.125        4.5846          3.37      16
   6  -876.13923    793.802        3.6715         2.561      16
   7  -876.94982    798.121         2.868         1.904      18
   8  -877.37516     804.92        2.1654         1.343      15
   9   -877.9048    804.691        1.2652         0.927      16
  10  -878.10493     810.67         0.783         0.439      15
  11  -878.19521    813.086        0.2584         0.064      15
  12  -878.20818    817.309        0.1669        -0.201      14
  13  -878.22863    814.829        0.1045        -0.017      15
  14  -878.22853    813.735         0.096         0.023      14
  15  -878.23322    814.138        0.0285         0.006      15

VASP's OSZICAR for S210, on the final 8×5×2 k-mesh:
       N       E                     dE             d eps       ncg     rms          rms(c)
DAV:   1    -0.100008928561E+04   -0.10001E+04   -0.11023E+02 25016   0.390E+01    0.296E+01
DAV:   2    -0.236484658978E+04   -0.13648E+04   -0.16081E+04 26856   0.112E+02    0.931E+01
DAV:   3    -0.778996149489E+03    0.15859E+04   -0.25099E+03 27264   0.302E+02    0.434E+01
DAV:   4    -0.805169021432E+03   -0.26173E+02   -0.11683E+03 25544   0.101E+02    0.147E+01
DAV:   5    -0.876442970766E+03   -0.71274E+02   -0.64291E+02 25280   0.588E+01    0.108E+01
DAV:   6    -0.883678149233E+03   -0.72352E+01   -0.10202E+02 25576   0.300E+01    0.112E+01
DAV:   7    -0.882122376870E+03    0.15558E+01   -0.10017E+01 25904   0.995E+00    0.952E+00
DAV:   8    -0.879912152154E+03    0.22102E+01   -0.30168E+00 24808   0.571E+00    0.740E+00
DAV:   9    -0.879262741890E+03    0.64941E+00   -0.30520E+00 23968   0.404E+00    0.571E+00
DAV:  10    -0.879071216599E+03    0.19153E+00   -0.10719E+00 24032   0.243E+00    0.506E+00
DAV:  11    -0.878857819817E+03    0.21340E+00   -0.34494E-01 24248   0.173E+00    0.422E+00
DAV:  12    -0.878783727981E+03    0.74092E-01   -0.78788E-01 23160   0.200E+00    0.280E+00
DAV:  13    -0.878412255100E+03    0.37147E+00   -0.91053E-01 23640   0.243E+00    0.160E+00
DAV:  14    -0.878357265156E+03    0.54990E-01   -0.41093E-01 23112   0.143E+00    0.125E+00
DAV:  15    -0.878376976505E+03   -0.19711E-01   -0.12785E-01 24928   0.961E-01    0.134E+00
DAV:  16    -0.878283389696E+03    0.93587E-01   -0.81431E-02 23072   0.563E-01    0.981E-01
DAV:  17    -0.878277694115E+03    0.56956E-02   -0.12648E-02 23640   0.294E-01    0.916E-01
DAV:  18    -0.878225395577E+03    0.52299E-01   -0.61197E-02 23344   0.534E-01    0.609E-01
DAV:  19    -0.878213914890E+03    0.11481E-01   -0.52733E-02 23528   0.598E-01    0.393E-01
DAV:  20    -0.878216734981E+03   -0.28201E-02   -0.15815E-02 24760   0.300E-01    0.369E-01
DAV:  21    -0.878216764819E+03   -0.29839E-04   -0.13632E-03 22960   0.114E-01    0.349E-01
DAV:  22    -0.878216086455E+03    0.67836E-03   -0.64917E-04 20256   0.715E-02    0.283E-01
DAV:  23    -0.878215272352E+03    0.81410E-03   -0.13196E-03 20512   0.113E-01    0.154E-01
DAV:  24    -0.878215380759E+03   -0.10841E-03   -0.55275E-04 22328   0.633E-02    0.142E-01
DAV:  25    -0.878214376959E+03    0.10038E-02   -0.36617E-04 18408   0.599E-02    0.979E-02
DAV:  26    -0.878213899472E+03    0.47749E-03   -0.36933E-04 18656   0.486E-02    0.595E-02
DAV:  27    -0.878213928604E+03   -0.29132E-04   -0.98562E-05 18128   0.297E-02    0.532E-02
DAV:  28    -0.878213764646E+03    0.16396E-03   -0.13588E-04 15736   0.279E-02    0.252E-02
DAV:  29    -0.878213737856E+03    0.26789E-04   -0.11342E-04 16688   0.270E-02    0.114E-02
DAV:  30    -0.878213745194E+03   -0.73376E-05   -0.33669E-05 14696   0.199E-02
   1 F= -.87821375E+03 E0= -.87819074E+03  d E =-.460065E-01

S211, as DFT relaxed it:
Pm; a 7.393, b 4.270, c 25.888, α 90.0, β 96.4, γ 90.0
Ca 1a 0.650 0.000 0.915
Ca 1b 0.116 0.500 0.919
Sm 1b 0.024 0.500 0.513
Sm 1b 0.587 0.500 0.221
Sm 1a 0.329 0.000 0.061
Sm 1b 0.417 0.500 0.799
Sm 1b 0.628 0.500 0.354
Sm 1a 0.830 0.000 0.630
Sm 1a 0.079 0.000 0.223
Sm 1b 0.872 0.500 0.055
Sm 1a 0.922 0.000 0.796
Sm 1a 0.135 0.000 0.358
Po 1b 0.216 0.500 0.143
Po 1b 0.492 0.500 0.991
Po 1a 0.549 0.000 0.718
Po 1b 0.339 0.500 0.432
Po 1a 0.717 0.000 0.138
Po 1b 0.061 0.500 0.714
Po 1a 0.232 0.000 0.585
Po 1a 0.817 0.000 0.430
P 1b 0.778 0.500 0.855
P 1b 0.737 0.500 0.567
P 1a 0.440 0.000 0.283
P 1a 0.275 0.000 0.858
P 1a 0.998 0.000 0.999
P 1b 0.938 0.500 0.285
Ca has 6 Po/P at 2.84–3.22 Å; Sm has 6 Po/P at 2.66–3.36 Å.

The relaxation of S211 on the coarser k-mesh, printed by the script:
step   energy/eV  volume/Å³  force/(eV/Å)  pressure/GPa  cycles
   1  -870.53891    732.433        7.0889         8.704      15
   2   -870.8387    747.176        7.0722         7.471      18
   3  -871.82773    757.213        6.4888         6.097      16
   4  -873.41484     764.91        5.3469         4.762      15
   5  -874.25205    774.445        4.9143         3.979      17
   6  -875.52414    783.613        3.7476         3.076      16
   7  -876.75218    797.034        2.5106         1.938      16
   8  -877.36173    805.682        1.8976         0.999      16
   9  -877.56482    806.797          1.64         0.801      15
  10  -877.89424    810.471        0.5743         0.421      16
  11  -877.96593     814.71          0.24        -0.178      15
  12  -877.99348    814.372        0.1726        -0.123      15
  13  -878.00401    812.077        0.0832         0.063      15
  14    -878.006    812.311        0.0545         0.039      16
  15  -878.00681    812.561        0.0726        -0.005      17
  16  -878.00688    812.216        0.0544         0.028      17
  17  -878.00812    812.128        0.0306         0.069      18

VASP's OSZICAR for S211, on the final 8×5×2 k-mesh:
       N       E                     dE             d eps       ncg     rms          rms(c)
DAV:   1    -0.882003325029E+03   -0.88200E+03   -0.15487E+01 22680   0.186E+01    0.496E+00
DAV:   2    -0.893348881068E+03   -0.11346E+02   -0.35254E+01 24832   0.182E+01    0.135E+01
DAV:   3    -0.879509424504E+03    0.13839E+02   -0.49180E+01 23728   0.161E+01    0.415E+00
DAV:   4    -0.879031483716E+03    0.47794E+00   -0.54114E+00 24216   0.654E+00    0.360E+00
DAV:   5    -0.878615307122E+03    0.41618E+00   -0.11392E+00 24400   0.313E+00    0.294E+00
DAV:   6    -0.878208978935E+03    0.40633E+00   -0.42778E-01 24136   0.242E+00    0.201E+00
DAV:   7    -0.878043064990E+03    0.16591E+00   -0.89977E-01 24368   0.267E+00    0.162E+00
DAV:   8    -0.877983717155E+03    0.59348E-01   -0.48055E-01 23832   0.143E+00    0.927E-01
DAV:   9    -0.877994360936E+03   -0.10644E-01   -0.82985E-02 23240   0.950E-01    0.673E-01
DAV:  10    -0.877986139158E+03    0.82218E-02   -0.49288E-02 24408   0.798E-01    0.397E-01
DAV:  11    -0.877983105730E+03    0.30334E-02   -0.15379E-02 23616   0.335E-01    0.272E-01
DAV:  12    -0.877979846150E+03    0.32596E-02   -0.50525E-03 24176   0.226E-01    0.105E-01
DAV:  13    -0.877979578139E+03    0.26801E-03   -0.15982E-03 22760   0.113E-01    0.422E-02
DAV:  14    -0.877979653348E+03   -0.75209E-04   -0.37138E-04 22376   0.639E-02    0.270E-02
DAV:  15    -0.877979636705E+03    0.16643E-04   -0.53757E-05 16424   0.315E-02    0.851E-03
DAV:  16    -0.877979639408E+03   -0.27025E-05   -0.13478E-05 11616   0.192E-02
   1 F= -.87797964E+03 E0= -.87795036E+03  d E =-.585616E-01

Further known sources of error: the mesh of k-points or wave vectors.
